# Phonons of Y in DFT: Sr3Y13Al4

Calculated with VASP (r²SCAN+rVV10) and phonopy.

## The displacements

| Run | Atom | Displacement (Å) | Energy above the undisplaced cell (meV) | Restoring force over displacement (eV/Å²) | Electronic steps |
| --- | --- | --- | --- | --- | --- |
| 1 | Y 1 | −0.0033 −0.0170 0.0101 | 0.91 | 3.956 | 12 |
| 2 | Y 1 | 0.0033 0.0170 −0.0101 | 0.70 | 3.979 | 12 |

## The run that the report quotes

```
DAV:   6    -0.641449758505E+03    0.64880E-03   -0.11374E-02  7456   0.250E-01    0.245E-01
DAV:   7    -0.641449973297E+03   -0.21479E-03   -0.27068E-03  7912   0.112E-01    0.113E-01
DAV:   8    -0.641450031308E+03   -0.58012E-04   -0.45597E-04  7760   0.385E-02    0.861E-02
DAV:   9    -0.641450036694E+03   -0.53860E-05   -0.37253E-05  8808   0.138E-02    0.508E-02
DAV:  10    -0.641450042709E+03   -0.60142E-05   -0.14046E-05  6928   0.134E-02    0.247E-02
DAV:  11    -0.641450045090E+03   -0.23814E-05   -0.88865E-06  7480   0.909E-03    0.852E-03
DAV:  12    -0.641450045802E+03   -0.71154E-06   -0.42338E-06  4656   0.360E-03
   1 F= -.64145005E+03 E0= -.64132245E+03  d E =-.255185E+00
```

```
  FREE ENERGIE OF THE ION-ELECTRON SYSTEM (eV)
  ---------------------------------------------------
  free  energy   TOTEN  =      -641.45004580 eV

  energy  without entropy=     -641.19486110  energy(sigma->0) =     -641.32245345
 POSITION                                       TOTAL-FORCE (eV/Angst)
 -----------------------------------------------------------------------------------
      7.35050    -10.58786      1.40669        -0.006197     -0.064092      0.039203
     -0.00000    -16.96772      1.41677         0.011899      0.004869      0.000326
      5.51043     -7.42338      7.08383         0.006796      0.004337     -0.001443
     -0.00000     -4.24193      1.41677         0.006990      0.006223     -0.000977
      3.67362     -4.24193      1.41677         0.007682      0.003793     -0.000653
      5.51043    -13.78627      7.08383         0.007148      0.006321     -0.000971
      5.51043     -7.42338      1.41677         0.004752      0.012332      0.001459
     -1.83681    -13.78627      1.41677         0.009793      0.016175      0.000418
      1.83681    -13.78627      1.41677         0.009555      0.004341      0.000192
      5.51043    -13.78627      1.41677         0.015087      0.014323      0.000363
      1.83681     -1.06048      1.41677         0.000191      0.012828      0.001375
      3.67362    -10.60482      7.08383         0.006401      0.004353     -0.000960
     -0.00000    -10.60482      1.41677         0.006629      0.004439     -0.001393
      3.67362    -10.60482      1.41677         0.006146      0.006052      0.000342
      7.34724    -10.60482      7.08383         0.006271      0.000809      0.007258
      1.83681     -7.42338      1.41677         0.006466      0.004342     -0.000929
     -0.00000     -8.48386     -1.41677        -0.012122      0.000897     -0.010443
      1.83681    -18.02820      4.25030        -0.006594     -0.006137      0.002101
      5.51043    -18.02820      4.25030        -0.006493      0.008606     -0.016268
      1.83681     -5.30241      4.25030        -0.008576     -0.005694      0.001470
      5.51043     -5.30241      4.25030        -0.006505     -0.003625      0.002114
     -1.83681    -11.66531      4.25030        -0.007197     -0.005682      0.000834
      7.34724     -8.48386      4.25030        -0.006645     -0.000597     -0.000430
     -0.00000    -14.84675      4.25030        -0.007705     -0.005054      0.000359
      3.67362    -14.84675      4.25030        -0.006557     -0.001214     -0.001825
     -1.83681    -11.66531     -1.41677        -0.005969     -0.006059      0.001130
      1.83681    -11.66531     -1.41677        -0.007806     -0.002562     -0.000670
      5.51043    -11.66531      9.91737        -0.007222     -0.003374     -0.003726
      1.83681    -11.66531      4.25030        -0.005786     -0.003831      0.000967
      5.51043    -11.66531      4.25030         0.000368      0.001047     -0.013378
     -0.00000     -8.48386      4.25030        -0.004414     -0.003431     -0.005783
      3.67362     -8.48386      4.25030        -0.006390     -0.004731     -0.000065
 -----------------------------------------------------------------------------------
    total drift:                               -0.000019      0.000003     -0.000005
```

## Frequencies at the wave vectors that the supercell holds, in THz

(0.375, 0.250, 0.500): 1.81 1.81 3.82 3.82 4.02 4.02

(−0.375, 0.250, 0.000): 2.13 2.32 3.18 3.86 4.05 4.59

(−0.125, 0.250, 0.500): 2.18 2.18 2.72 2.72 3.57 3.57

(0.500, 0.000, 0.000): 2.33 2.76 3.92 4.22 4.34 4.42

(0.000, 0.500, 0.500): 2.40 2.40 3.10 3.10 4.13 4.13

(0.250, 0.000, 0.500): 2.51 2.51 2.55 2.55 3.80 3.80

(−0.250, 0.500, 0.000): 2.69 3.03 3.20 4.15 4.18 4.23

Further known sources of error: the form of the fit or interpolation.
